# A search under pressure: NaInAgHgO2

DFT here is VASP in r²SCAN+rVV10.

S288 at 15 GPa, as DFT relaxed it:
P-1; a 3.093, b 5.536, c 18.929, α 83.8, β 89.4, γ 89.5
Na 2i 0.251 0.746 0.500
Na 2i 0.708 0.834 0.770
In 2i 0.742 0.534 0.638
In 2i 0.761 0.963 0.367
Ag 2i 0.501 0.752 0.998
Ag 2i 0.549 0.667 0.208
Hg 2i 0.999 0.539 0.894
Hg 2i 0.994 0.964 0.108
O 2i 0.233 0.686 0.698
O 2i 0.268 0.824 0.305
O 2i 0.755 0.607 0.426
O 2i 0.745 0.887 0.573
Na has 3 or 6 O at 2.23–2.33 Å; In has 6 O at 2.13–2.19 Å; Ag has 0 or 2 O at 2.27–2.58 Å.

VASP's OSZICAR for S288 at 15 GPa, and the stress from its OUTCAR, to which the script adds a correction for the finite basis (the Pulay stress):
       N       E                     dE             d eps       ncg     rms          rms(c)
DAV:   1    -0.506910367865E+03   -0.50691E+03   -0.75755E+01 39888   0.163E+02    0.624E+01
DAV:   2    -0.102660319437E+04   -0.51969E+03   -0.13617E+03 42792   0.405E+02    0.241E+02
DAV:   3    -0.580457658177E+03    0.44615E+03   -0.71243E+02 45328   0.277E+02    0.930E+01
DAV:   4    -0.470894650533E+03    0.10956E+03   -0.18424E+02 43776   0.114E+02    0.398E+01
DAV:   5    -0.457569037533E+03    0.13326E+02   -0.50125E+01 46016   0.715E+01    0.283E+01
DAV:   6    -0.453242130297E+03    0.43269E+01   -0.10634E+01 45680   0.305E+01    0.189E+01
DAV:   7    -0.450153958668E+03    0.30882E+01   -0.30677E+00 45864   0.167E+01    0.130E+01
DAV:   8    -0.447576573543E+03    0.25774E+01   -0.15476E+00 45920   0.120E+01    0.927E+00
DAV:   9    -0.446130051409E+03    0.14465E+01   -0.12357E+00 43752   0.124E+01    0.658E+00
DAV:  10    -0.445302403647E+03    0.82765E+00   -0.92167E-01 45960   0.991E+00    0.477E+00
DAV:  11    -0.444877007745E+03    0.42540E+00   -0.51134E-01 45432   0.760E+00    0.421E+00
DAV:  12    -0.444549769559E+03    0.32724E+00   -0.34405E-01 43816   0.752E+00    0.316E+00
DAV:  13    -0.444507596713E+03    0.42173E-01   -0.29717E-01 46320   0.460E+00    0.229E+00
DAV:  14    -0.444509467991E+03   -0.18713E-02   -0.59207E-02 44104   0.209E+00    0.228E+00
DAV:  15    -0.444511207457E+03   -0.17395E-02   -0.75024E-03 45864   0.781E-01    0.232E+00
DAV:  16    -0.444471621905E+03    0.39586E-01   -0.32925E-02 41000   0.363E+00    0.150E+00
DAV:  17    -0.444454502369E+03    0.17120E-01   -0.67265E-02 44960   0.350E+00    0.933E-01
DAV:  18    -0.444457028722E+03   -0.25264E-02   -0.27853E-02 45096   0.145E+00    0.910E-01
DAV:  19    -0.444452782928E+03    0.42458E-02   -0.71650E-03 42288   0.198E+00    0.661E-01
DAV:  20    -0.444450939286E+03    0.18436E-02   -0.68606E-03 44992   0.638E-01    0.521E-01
DAV:  21    -0.444451062489E+03   -0.12320E-03   -0.20275E-03 42560   0.411E-01    0.510E-01
DAV:  22    -0.444450754388E+03    0.30810E-03   -0.24668E-04 34056   0.273E-01    0.484E-01
DAV:  23    -0.444451119416E+03   -0.36503E-03   -0.12232E-04 32888   0.281E-01    0.466E-01
DAV:  24    -0.444450517615E+03    0.60180E-03   -0.90346E-04 38232   0.700E-01    0.385E-01
DAV:  25    -0.444449823707E+03    0.69391E-03   -0.86310E-04 38928   0.375E-01    0.366E-01
DAV:  26    -0.444449870688E+03   -0.46980E-04   -0.22477E-04 34264   0.124E-01    0.373E-01
DAV:  27    -0.444449839951E+03    0.30737E-04   -0.26674E-05 22832   0.553E-02    0.376E-01
DAV:  28    -0.444449831456E+03    0.84946E-05   -0.66377E-06 16856   0.834E-02    0.376E-01
DAV:  29    -0.444449785672E+03    0.45784E-04   -0.15920E-04 37032   0.182E-01    0.417E-01
DAV:  30    -0.444449854522E+03   -0.68850E-04   -0.40357E-05 27176   0.871E-02    0.408E-01
DAV:  31    -0.444449680794E+03    0.17373E-03   -0.48626E-05 26072   0.121E-01    0.375E-01
DAV:  32    -0.444449429450E+03    0.25134E-03   -0.12655E-03 39712   0.494E-01    0.341E-01
DAV:  33    -0.444449556032E+03   -0.12658E-03   -0.80538E-04 38392   0.157E-01    0.366E-01
DAV:  34    -0.444449561397E+03   -0.53645E-05   -0.35717E-05 25728   0.725E-02
   1 F= -.44444956E+03 E0= -.44444499E+03  d E =-.914443E-02
  in kB     142.36691   145.25588   147.09346    -0.46268    -0.17565     0.11366
  external pressure =      144.91 kB  Pullay stress =        0.00 kB

P1 at 15 GPa, as DFT relaxed it:
P2; a 5.537, b 3.095, c 18.826, α 90.0, β 92.2, γ 90.0
Na 1b 0.000 0.951 0.500
Na 2e 0.719 0.932 0.770
Na 1d 0.500 0.451 0.500
In 2e 0.646 0.954 0.362
In 2e 0.854 0.450 0.634
Ag 2e 0.750 0.745 0.998
Ag 2e 0.771 0.688 0.207
Hg 2e 0.513 0.240 0.106
Hg 2e 0.983 0.243 0.893
O 2e 0.675 0.951 0.574
O 2e 0.820 0.452 0.426
O 2e 0.024 0.949 0.695
O 2e 0.535 0.450 0.699
Na has 3 or 6 O at 2.23–2.31 Å; In has 6 O at 2.13–2.19 Å; Ag has 0 or 2 O at 2.26–2.60 Å.

VASP's OSZICAR for P1 at 15 GPa, and the stress from its OUTCAR, to which the script adds a correction for the finite basis (the Pulay stress):
       N       E                     dE             d eps       ncg     rms          rms(c)
DAV:   1    -0.444587011763E+03   -0.44459E+03   -0.63156E+00 28968   0.289E+01    0.526E+00
DAV:   2    -0.444451744215E+03    0.13527E+00   -0.88536E-01 30728   0.161E+01    0.285E+00
DAV:   3    -0.444461838425E+03   -0.10094E-01   -0.26349E-01 32640   0.496E+00    0.180E+00
DAV:   4    -0.444463294122E+03   -0.14557E-02   -0.36877E-02 31776   0.285E+00    0.904E-01
DAV:   5    -0.444463779251E+03   -0.48513E-03   -0.11645E-02 32448   0.133E+00    0.262E-01
DAV:   6    -0.444463979471E+03   -0.20022E-03   -0.23361E-03 30656   0.758E-01    0.196E-01
DAV:   7    -0.444464017007E+03   -0.37536E-04   -0.73953E-04 31296   0.340E-01    0.723E-02
DAV:   8    -0.444464042977E+03   -0.25971E-04   -0.20795E-04 27968   0.253E-01    0.287E-02
DAV:   9    -0.444464042226E+03    0.75113E-06   -0.44239E-05 16944   0.788E-02
   1 F= -.44446404E+03 E0= -.44445902E+03  d E =-.100350E-01
  in kB     145.08995   142.03633   146.53832     0.00000     0.00000    -0.24616
  external pressure =      144.55 kB  Pullay stress =        0.00 kB

P2 at 15 GPa, as DFT relaxed it:
P-1; a 3.106, b 5.540, c 18.753, α 92.5, β 91.4, γ 90.5
Na 2i 0.250 0.246 0.500
Na 2i 0.184 0.530 0.229
In 2i 0.771 0.105 0.638
In 2i 0.726 0.395 0.366
Ag 1a 0.000 0.000 0.000
Ag 2i 0.019 0.982 0.794
Ag 1c 0.000 0.500 0.000
Hg 2i 0.492 0.240 0.894
Hg 2i 0.516 0.269 0.107
O 2i 0.238 0.575 0.427
O 2i 0.214 0.225 0.304
O 2i 0.738 0.068 0.425
O 2i 0.716 0.713 0.301
Na has 3 or 6 O at 2.23–2.33 Å; In has 6 O at 2.13–2.19 Å; Ag has 0 or 2 O at 2.24–2.66 Å.

VASP's OSZICAR for P2 at 15 GPa, and the stress from its OUTCAR, to which the script adds a correction for the finite basis (the Pulay stress):
       N       E                     dE             d eps       ncg     rms          rms(c)
DAV:   1    -0.445826471229E+03   -0.44583E+03   -0.92152E+00 43976   0.492E+01    0.103E+01
DAV:   2    -0.444673108259E+03    0.11534E+01   -0.14602E+01 45736   0.418E+01    0.122E+01
DAV:   3    -0.444430955426E+03    0.24215E+00   -0.17482E+00 45912   0.125E+01    0.507E+00
DAV:   4    -0.444433458652E+03   -0.25032E-02   -0.30914E-01 46568   0.501E+00    0.416E+00
DAV:   5    -0.444419854799E+03    0.13604E-01   -0.50059E-02 46552   0.246E+00    0.263E+00
DAV:   6    -0.444404209048E+03    0.15646E-01   -0.49301E-02 46472   0.373E+00    0.376E-01
DAV:   7    -0.444406254197E+03   -0.20451E-02   -0.30827E-02 44552   0.149E+00    0.467E-01
DAV:   8    -0.444406572436E+03   -0.31824E-03   -0.36364E-03 46736   0.602E-01    0.529E-01
DAV:   9    -0.444406761990E+03   -0.18955E-03   -0.72877E-04 42848   0.236E-01    0.587E-01
DAV:  10    -0.444406728765E+03    0.33225E-04   -0.21192E-04 35992   0.165E-01    0.585E-01
DAV:  11    -0.444406749378E+03   -0.20614E-04   -0.23095E-05 21176   0.729E-02    0.600E-01
DAV:  12    -0.444406401087E+03    0.34829E-03   -0.35146E-03 38560   0.866E-01    0.775E-01
DAV:  13    -0.444409199371E+03   -0.27983E-02   -0.88041E-03 42016   0.984E-01    0.147E+00
DAV:  14    -0.444410990147E+03   -0.17908E-02   -0.40584E-03 45008   0.471E-01    0.186E+00
DAV:  15    -0.444410362241E+03    0.62791E-03   -0.46318E-04 38256   0.266E-01    0.169E+00
DAV:  16    -0.444407588683E+03    0.27736E-02   -0.18210E-03 40408   0.625E-01    0.106E+00
DAV:  17    -0.444406295628E+03    0.12931E-02   -0.41407E-03 43160   0.674E-01    0.431E-01
DAV:  18    -0.444406483511E+03   -0.18788E-03   -0.11916E-03 43480   0.325E-01    0.410E-01
DAV:  19    -0.444406355699E+03    0.12781E-03   -0.27572E-04 35232   0.214E-01    0.223E-01
DAV:  20    -0.444406314178E+03    0.41522E-04   -0.31885E-04 40160   0.194E-01    0.897E-02
DAV:  21    -0.444406336382E+03   -0.22204E-04   -0.19434E-04 38072   0.151E-01    0.721E-02
DAV:  22    -0.444406329744E+03    0.66380E-05   -0.45685E-05 27120   0.937E-02
   1 F= -.44440633E+03 E0= -.44439731E+03  d E =-.180407E-01
  in kB     137.43264   147.33403   150.03821    -0.75164     0.80210    -0.01514
  external pressure =      144.93 kB  Pullay stress =        0.00 kB

Ag5Hg8 at 15 GPa, as DFT relaxed it:
C2/c; a 9.673, b 5.126, c 18.374, α 90.0, β 92.0, γ 90.0
Ag 8f 0.659 0.325 0.941
Ag 4e 0.000 0.159 0.750
Ag 8f 0.808 0.318 0.636
Hg 8f 0.534 0.848 0.171
Hg 8f 0.731 0.669 0.288
Hg 8f 0.882 0.659 0.984
Hg 8f 0.577 0.645 0.596
Ag has 12 neighbours at 2.83–3.01 Å; Hg has 12 neighbours at 2.79–3.05 Å.

VASP's OSZICAR for Ag5Hg8 at 15 GPa, and the stress from its OUTCAR, to which the script adds a correction for the finite basis (the Pulay stress):
       N       E                     dE             d eps       ncg     rms          rms(c)
DAV:   1    -0.963179106814E+03   -0.96318E+03   -0.66756E+00 24576   0.159E+01    0.694E+00
DAV:   2    -0.963091228062E+03    0.87879E-01   -0.69426E-01 30752   0.476E+00    0.320E+00
DAV:   3    -0.963082742322E+03    0.84857E-02   -0.12376E-01 29112   0.154E+00    0.910E-01
DAV:   4    -0.963081535065E+03    0.12073E-02   -0.68593E-03 24368   0.668E-01    0.442E-01
DAV:   5    -0.963081357122E+03    0.17794E-03   -0.22797E-03 27632   0.287E-01    0.202E-01
DAV:   6    -0.963081162675E+03    0.19445E-03   -0.50747E-04 28800   0.101E-01    0.685E-02
DAV:   7    -0.963081171605E+03   -0.89301E-05   -0.14761E-05 13080   0.275E-02    0.411E-02
DAV:   8    -0.963081192549E+03   -0.20944E-04   -0.14740E-05 12136   0.182E-02    0.125E-02
DAV:   9    -0.963081199969E+03   -0.74205E-05   -0.61503E-06 10624   0.205E-02
   1 F= -.96308120E+03 E0= -.96306862E+03  d E =-.251670E-01
  in kB     161.36981   137.22289   129.83878    -0.00000    -0.00000     0.40909
  external pressure =      142.81 kB  Pullay stress =        0.00 kB

Ag5Hg3 at 15 GPa, as DFT relaxed it:
Immm; a 3.957, b 4.036, c 16.567, α 90.0, β 90.0, γ 90.0
Ag 4j 0.000 0.500 0.750
Ag 2d 0.000 0.500 0.000
Ag 4i 0.000 0.000 0.874
Hg 2b 0.500 0.000 0.000
Hg 4i 0.500 0.500 0.871
Ag has 12 neighbours at 2.81–2.91 Å; Hg has 12 neighbours at 2.81–2.94 Å.

VASP's OSZICAR for Ag5Hg3 at 15 GPa, and the stress from its OUTCAR, to which the script adds a correction for the finite basis (the Pulay stress):
       N       E                     dE             d eps       ncg     rms          rms(c)
DAV:   1    -0.239170431188E+03   -0.23917E+03   -0.22706E+00 39660   0.146E+01    0.306E+00
DAV:   2    -0.239140937053E+03    0.29494E-01   -0.24175E-01 47164   0.527E+00    0.140E+00
DAV:   3    -0.239137996829E+03    0.29402E-02   -0.22809E-02 44588   0.130E+00    0.533E-01
DAV:   4    -0.239137339352E+03    0.65748E-03   -0.16611E-03 41905   0.561E-01    0.145E-01
DAV:   5    -0.239137329195E+03    0.10157E-04   -0.28813E-04 47804   0.213E-01    0.613E-02
DAV:   6    -0.239137323959E+03    0.52360E-05   -0.47977E-05 42241   0.679E-02    0.251E-02
DAV:   7    -0.239137326735E+03   -0.27763E-05   -0.31910E-06 20388   0.191E-02    0.163E-02
DAV:   8    -0.239137332741E+03   -0.60063E-05   -0.35062E-06 20694   0.216E-02    0.255E-03
DAV:   9    -0.239137334480E+03   -0.17387E-05   -0.15129E-06 18324   0.149E-02
   1 F= -.23913733E+03 E0= -.23913201E+03  d E =-.106546E-01
  in kB     147.67289   147.28577   136.88318    -0.00000     0.00000     0.00000
  external pressure =      143.95 kB  Pullay stress =        0.00 kB

NaInO2 at 15 GPa, as DFT relaxed it:
R-3m; a 3.145, b 3.145, c 15.307, α 90.0, β 90.0, γ 120.0
Na 3b 0.667 0.333 0.833
In 3a 0.000 0.000 0.000
O 6c 0.333 0.667 0.924
Na has 6 O at 2.29 Å; In has 6 O at 2.16 Å.

VASP's OSZICAR for NaInO2 at 15 GPa, and the stress from its OUTCAR, to which the script adds a correction for the finite basis (the Pulay stress):
       N       E                     dE             d eps       ncg     rms          rms(c)
DAV:   1    -0.447084720569E+02   -0.44708E+02   -0.44824E-01 12856   0.265E+01    0.287E+00
DAV:   2    -0.445941723328E+02    0.11430E+00   -0.16897E-01 13888   0.206E+01    0.115E+00
DAV:   3    -0.445974426753E+02   -0.32703E-02   -0.39357E-02 12256   0.204E+00    0.160E+00
DAV:   4    -0.445974222800E+02    0.20395E-04   -0.20019E-03 13528   0.196E+00    0.252E+00
DAV:   5    -0.445977953272E+02   -0.37305E-03   -0.31249E-03 12616   0.326E+00    0.357E-01
DAV:   6    -0.445978049113E+02   -0.95841E-05   -0.38725E-04 13704   0.192E-01    0.129E-01
DAV:   7    -0.445978067845E+02   -0.18732E-05   -0.46328E-06 10616   0.446E-02    0.796E-02
DAV:   8    -0.445978104445E+02   -0.36600E-05   -0.27973E-06  9704   0.943E-02    0.457E-03
DAV:   9    -0.445978113245E+02   -0.88005E-06   -0.39990E-07  6016   0.229E-02
   1 F= -.44597811E+02 E0= -.44597811E+02  d E =-.243414E-13
  in kB     149.32601   149.32601   146.32998     0.00000     0.00000     0.00000
  external pressure =      148.33 kB  Pullay stress =        0.00 kB
